# A shear to the peak of the stress for F1-1: Rb3SrCaCdCl9

Its self-consistent runs, the preliminary ones and those for corrections included. Energies and band edges depend on the cutoff and k-points, and different programs and functionals share no zero. A gap that is reported also takes in k-points off these meshes
| Program | Functional | Cutoff (eV) | Cell | Å³/atom | k-points | Energy (eV) | Band edges on its mesh (eV) | Pressure (GPa) | Largest force (eV/Å) |
| --- | --- | --- | --- | --- | --- | --- | --- | --- | --- |
| Our DFT code | r2scan+rvv10 | 500 | Rb12Sr4Ca4Cd4Cl36 | 29.708 | 4 | −133003.86595 | 1.6514 6.8109 | −0.001 | 0.0079 |
| Our DFT code | r2scan+rvv10 | 500 | Rb12Sr4Ca4Cd4Cl36 | 29.708 | 14 | −133003.86629 | 1.6632 6.8109 | −0.001 | 0.0079 |
| Our DFT code | r2scan+rvv10 | 500 | Rb12Sr4Ca4Cd4Cl36 | 29.708 | 7 | −133003.86024 | 1.6534 6.7976 | −0.026 | 0.0010 |
| Our DFT code | r2scan+rvv10 | 500 | Rb12Sr4Ca4Cd4Cl36 | 30.005 | 7 | −133003.83036 | 1.5669 6.6734 | −0.295 | 0.0020 |
| Our DFT code | r2scan+rvv10 | 500 | Rb12Sr4Ca4Cd4Cl36 | 30.005 | 7 | −133003.83485 | 1.5802 6.6756 | −0.307 | 0.0012 |
| Our DFT code | r2scan+rvv10 | 500 | Rb12Sr4Ca4Cd4Cl36 | 30.005 | 7 | −133003.83263 | 1.5727 6.6744 | −0.295 | 0.0017 |
| Our DFT code | r2scan+rvv10 | 500 | Rb12Sr4Ca4Cd4Cl36 | 29.708 | 7 | −133003.85188 | 1.6541 6.8002 | −0.016 | 0.0015 |
| Our DFT code | r2scan+rvv10 | 500 | Rb12Sr4Ca4Cd4Cl36 | 29.708 | 7 | −133003.85417 | 1.6553 6.7995 | −0.034 | 0.0018 |
| Our DFT code | r2scan+rvv10 | 500 | Rb12Sr4Ca4Cd4Cl36 | 29.674 | 7 | −133003.86101 | 1.6640 6.8113 | 0.001 | 0.0011 |
| Our DFT code | r2scan+rvv10 | 500 | Rb12Sr4Ca4Cd4Cl36 | 29.573 | 7 | −133003.77341 | 1.7275 6.8129 | −0.004 | 0.0005 |
| Our DFT code | r2scan+rvv10 | 500 | Rb12Sr4Ca4Cd4Cl36 | 29.567 | 7 | −133003.77354 | 1.7302 6.8159 | −0.000 | 0.0006 |
| Our DFT code | r2scan+rvv10 | 500 | Rb12Sr4Ca4Cd4Cl36 | 29.423 | 7 | −133003.48277 | 1.8608 6.8031 | −0.053 | 0.0009 |
| Our DFT code | r2scan+rvv10 | 500 | Rb12Sr4Ca4Cd4Cl36 | 29.364 | 7 | −133003.48267 | 1.8791 6.8278 | −0.001 | 0.0005 |
| Our DFT code | r2scan+rvv10 | 500 | Rb12Sr4Ca4Cd4Cl36 | 29.160 | 7 | −133002.97219 | 2.0510 6.8170 | −0.049 | 0.0008 |
| Our DFT code | r2scan+rvv10 | 500 | Rb12Sr4Ca4Cd4Cl36 | 29.108 | 7 | −133002.97129 | 2.0662 6.8389 | 0.000 | 0.0004 |
| Our DFT code | r2scan+rvv10 | 500 | Rb12Sr4Ca4Cd4Cl36 | 28.853 | 7 | −133002.21291 | 2.2962 6.8288 | −0.029 | 0.0021 |
| Our DFT code | r2scan+rvv10 | 500 | Rb12Sr4Ca4Cd4Cl36 | 28.825 | 7 | −133002.20958 | 2.3043 6.8403 | −0.000 | 0.0009 |
| Our DFT code | r2scan+rvv10 | 500 | Rb12Sr4Ca4Cd4Cl36 | 28.543 | 7 | −133001.18893 | 2.5326 6.8209 | −0.014 | 0.0009 |
| Our DFT code | r2scan+rvv10 | 500 | Rb12Sr4Ca4Cd4Cl36 | 28.530 | 7 | −133001.18053 | 2.5376 6.8253 | 0.001 | 0.0016 |
| Our DFT code | r2scan+rvv10 | 500 | Rb12Sr4Ca4Cd4Cl36 | 28.235 | 7 | −133000.07840 | 2.7816 6.7404 | 0.185 | 0.0015 |
| Our DFT code | r2scan+rvv10 | 500 | Rb12Sr4Ca4Cd4Cl36 | 28.469 | 7 | −133000.09563 | 2.7035 6.6602 | 0.032 | 0.0009 |
| Our DFT code | r2scan+rvv10 | 500 | Rb12Sr4Ca4Cd4Cl36 | 28.531 | 7 | −133000.07974 | 2.6769 6.6404 | −0.002 | 0.0008 |
| Our DFT code | r2scan+rvv10 | 500 | Rb12Sr4Ca4Cd4Cl36 | 28.678 | 7 | −133001.72711 | 2.4228 6.8358 | 0.001 | 0.0007 |
| Our DFT code | r2scan+rvv10 | 500 | Rb12Sr4Ca4Cd4Cl36 | 28.532 | 7 | −133000.63468 | 2.6439 6.7001 | 0.039 | 0.0007 |
| Our DFT code | r2scan+rvv10 | 500 | Rb12Sr4Ca4Cd4Cl36 | 28.591 | 7 | −133000.64158 | 2.6309 6.6784 | 0.013 | 0.0010 |
| Our DFT code | r2scan+rvv10 | 500 | Rb12Sr4Ca4Cd4Cl36 | 28.613 | 7 | −133000.63971 | 2.6266 6.6697 | 0.001 | 0.0013 |
| Our DFT code | r2scan+rvv10 | 500 | Rb12Sr4Ca4Cd4Cl36 | 28.604 | 7 | −133001.46138 | 2.4809 6.8315 | 0.001 | 0.0005 |
| Our DFT code | r2scan+rvv10 | 500 | Rb12Sr4Ca4Cd4Cl36 | 28.572 | 7 | −133000.91702 | 2.5575 6.7655 | 0.011 | 0.0008 |
| Our DFT code | r2scan+rvv10 | 500 | Rb12Sr4Ca4Cd4Cl36 | 28.582 | 7 | −133000.92602 | 2.5541 6.7637 | −0.002 | 0.0010 |
